# Phonons of GaCu3 in DFT: Na3Li3In3Ga3Cu4C4

Calculated with VASP (r²SCAN+rVV10) and phonopy.

## The displacements

| Run | Atom | Displacement (Å) | Energy above the undisplaced cell (meV) | Restoring force over displacement (eV/Å²) | Electronic steps |
| --- | --- | --- | --- | --- | --- |
| 1 | Cu 1 | −0.0154 −0.0063 −0.0111 | 0.87 | 6.322 | 15 |
| 2 | Cu 25 | −0.0155 0.0126 0.0000 | 1.26 | 6.793 | 15 |
| 3 | Cu 25 | 0.0000 −0.0098 −0.0174 | 1.05 | 5.992 | 15 |
| 4 | Ga 73 | −0.0154 −0.0063 −0.0111 | 1.20 | 7.390 | 5 |
| 5 | Cu 1 | 0.0154 0.0063 0.0111 | 1.65 | 6.330 | 14 |
| 6 | Cu 25 | 0.0155 −0.0126 0.0000 | 1.45 | 6.796 | 5 |
| 7 | Cu 25 | 0.0000 0.0098 0.0174 | 1.23 | 5.954 | 5 |
| 8 | Ga 73 | 0.0154 0.0063 0.0111 | 1.73 | 7.398 | 15 |

## The run that the report quotes

```
DAV:   9    -0.103550499424E+04   -0.92281E-04   -0.18975E-03 13704   0.286E-01    0.189E-01
DAV:  10    -0.103550502224E+04   -0.28002E-04   -0.78326E-04 14128   0.169E-01    0.125E-01
DAV:  11    -0.103550506554E+04   -0.43298E-04   -0.37593E-04 20464   0.564E-02    0.791E-02
DAV:  12    -0.103550508324E+04   -0.17702E-04   -0.55476E-05 14072   0.532E-02    0.428E-02
DAV:  13    -0.103550509284E+04   -0.95920E-05   -0.33034E-05 13928   0.454E-02    0.226E-02
DAV:  14    -0.103550508657E+04    0.62672E-05   -0.15309E-05 11720   0.279E-02    0.236E-02
DAV:  15    -0.103550508442E+04    0.21489E-05   -0.49939E-06  7184   0.119E-02
   1 F= -.10355051E+04 E0= -.10354289E+04  d E =-.152381E+00
```

```
  FREE ENERGIE OF THE ION-ELECTRON SYSTEM (eV)
  ---------------------------------------------------
  free  energy   TOTEN  =     -1035.50508442 eV

  energy  without entropy=    -1035.35270342  energy(sigma->0) =    -1035.42889392
 POSITION                                       TOTAL-FORCE (eV/Angst)
 -----------------------------------------------------------------------------------
     -2.08572      0.00000     -1.51539        -0.003361      0.012235     -0.032217
     -6.25716      0.00000     -1.51539         0.000520      0.000213     -0.030394
    -10.42861      0.00000     -1.51539         0.000224      0.000283     -0.029917
     -2.08572      0.00000     -6.02982        -0.000726      0.000315     -0.030559
     -6.25716      0.00000     -6.02982         0.000086     -0.000513     -0.030242
    -10.42861      0.00000     -6.02982         0.000700     -0.000243     -0.030155
     -2.08572      5.09167     -1.51539        -0.002984      0.013822     -0.031748
     -6.25716      5.09167     -1.51539         0.000002     -0.000127     -0.030171
    -10.42861      5.09167     -1.51539         0.000549     -0.000221     -0.029438
     -2.08572      5.09167     -6.02982        -0.000824     -0.000780     -0.031257
     -6.25716      5.09167     -6.02982         0.000267      0.000484     -0.030110
    -10.42861      5.09167     -6.02982         0.000628      0.000197     -0.029825
      0.00000      7.63750     -2.99903         0.008045     -0.001108      0.022014
     -4.17144      7.63750     -2.99903         0.027626     -0.000937      0.048728
     -8.34289      7.63750     -2.99903         0.000696      0.000035      0.029870
      0.00000     -2.54583     -7.51346         0.000423      0.000490      0.030151
     -4.17144     -2.54583     -7.51346         0.000036      0.000279      0.029613
     -8.34289     -2.54583     -7.51346         0.000401      0.000336      0.030104
      0.00000      2.54583     -2.99903         0.000180     -0.000196      0.030108
     -4.17144      2.54583     -2.99903        -0.000508     -0.000282      0.030216
     -8.34289      2.54583     -2.99903         0.000396     -0.000041      0.030227
      0.00000      2.54583     -7.51346         0.001316     -0.000475      0.032082
     -4.17144      2.54583     -7.51346         0.000329     -0.000308      0.029098
     -8.34289      2.54583     -7.51346        -0.000231     -0.000341      0.029933
     -2.08572      6.36013     -3.78064        -0.002129      0.018093      0.007234
     -6.25716      6.36013     -3.78064        -0.000349      0.009122     -0.008527
    -10.42861      6.36013     -3.78064         0.000749      0.009390     -0.008120
     -2.08572     -3.82320     -8.29506        -0.001021      0.010337     -0.007037
     -6.25716     -3.82320     -8.29506         0.000264      0.009709     -0.008215
    -10.42861     -3.82320     -8.29506         0.000361      0.009751     -0.008048
     -2.08572      1.26847     -3.78064        -0.000175      0.009160     -0.007507
     -6.25716      1.26847     -3.78064         0.000433      0.008877     -0.008010
    -10.42861      1.26847     -3.78064         0.000458      0.009503     -0.008443
     -2.08572      1.26847     -8.29506        -0.002834      0.001638      0.002399
     -6.25716      1.26847     -8.29506         0.000035      0.008901     -0.007933
    -10.42861      1.26847     -8.29506         0.000536      0.008717     -0.008135
     -2.08572     -1.26847     -3.78064        -0.002188     -0.014108     -0.001841
     -6.25716     -1.26847     -3.78064        -0.000113     -0.009088     -0.009160
    -10.42861     -1.26847     -3.78064         0.000551     -0.009322     -0.008890
     -2.08572     -1.26847     -8.29506        -0.000848     -0.009147     -0.007924
     -6.25716     -1.26847     -8.29506        -0.000036     -0.009523     -0.008598
    -10.42861     -1.26847     -8.29506         0.000536     -0.009236     -0.008446
     -2.08572      3.82320     -3.78064        -0.000169     -0.008998     -0.007977
     -6.25716      3.82320     -3.78064         0.000581     -0.008846     -0.008130
    -10.42861      3.82320     -3.78064         0.000311     -0.009513     -0.008416
     -2.08572      3.82320     -8.29506        -0.003005      0.003315      0.011830
     -6.25716      3.82320     -8.29506         0.000254     -0.009135     -0.008467
    -10.42861      3.82320     -8.29506         0.000436     -0.009290     -0.008685
      0.00000      6.36903     -0.73378         0.021218     -0.023593      0.014144
     -4.17144      6.36903     -0.73378         0.018991      0.001231     -0.001180
     -8.34289      6.36903     -0.73378         0.000510     -0.009311      0.008315
      0.00000      6.36903     -5.24821         0.000270     -0.008760      0.008947
     -4.17144      6.36903     -5.24821         0.000642     -0.008627      0.008818
     -8.34289      6.36903     -5.24821        -0.000119     -0.008905      0.008104
      0.00000      1.27737     -0.73378         0.000986     -0.008550      0.008154
     -4.17144      1.27737     -0.73378        -0.000160     -0.008363      0.008277
     -8.34289      1.27737     -0.73378        -0.000054     -0.009185      0.008122
      0.00000      1.27737     -5.24821        -0.000014     -0.009594      0.007675
     -4.17144      1.27737     -5.24821         0.000026     -0.009774      0.008266
     -8.34289      1.27737     -5.24821         0.000256     -0.009721      0.008243
      0.00000      8.90597     -0.73378         0.032683      0.028692      0.019008
     -4.17144      8.90597     -0.73378         0.008907      0.003427      0.003136
     -8.34289      8.90597     -0.73378         0.000609      0.009267      0.008384
      0.00000     -1.27737     -5.24821         0.000229      0.009235      0.009166
     -4.17144     -1.27737     -5.24821         0.000774      0.008982      0.009139
     -8.34289     -1.27737     -5.24821        -0.000207      0.009090      0.008277
      0.00000      3.81430     -0.73378         0.000733      0.009708      0.008820
     -4.17144      3.81430     -0.73378         0.000183      0.009203      0.008870
     -8.34289      3.81430     -0.73378        -0.000186      0.009323      0.008679
      0.00000      3.81430     -5.24821         0.000151      0.009024      0.008409
     -4.17144      3.81430     -5.24821        -0.000215      0.009350      0.008905
     -8.34289      3.81430     -5.24821         0.000316      0.009429      0.008764
     -2.07032      7.64377     -1.48807        -0.119502     -0.049697     -0.096093
     -6.25716      7.63750     -1.49918         0.001250     -0.000042     -0.024225
    -10.42861      7.63750     -1.49918        -0.000560     -0.000077     -0.022662
     -2.08572     -2.54583     -6.01361         0.001058      0.000397     -0.021095
     -6.25716     -2.54583     -6.01361        -0.000236      0.000166     -0.024443
    -10.42861     -2.54583     -6.01361        -0.001253      0.000218     -0.023295
     -2.08572      2.54583     -1.49918         0.000560      0.000583     -0.023082
     -6.25716      2.54583     -1.49918         0.000406      0.000162     -0.024348
    -10.42861      2.54583     -1.49918        -0.001162      0.000244     -0.023326
     -2.08572      2.54583     -6.01361         0.001136      0.000111     -0.020932
     -6.25716      2.54583     -6.01361         0.000089     -0.000029     -0.023919
    -10.42861      2.54583     -6.01361        -0.001685     -0.000061     -0.023626
      0.00000      0.00000     -3.01524         0.000958      0.001580      0.022228
     -4.17144      0.00000     -3.01524         0.000178     -0.002333      0.023681
     -8.34289      0.00000     -3.01524         0.001603      0.000518      0.023127
      0.00000     -0.00000     -7.52967         0.000761     -0.000825      0.025308
     -4.17144     -0.00000     -7.52967        -0.001169     -0.000666      0.023017
     -8.34289     -0.00000     -7.52967         0.001115     -0.000326      0.022963
      0.00000      5.09167     -3.01524        -0.000555     -0.000193      0.023641
     -4.17144      5.09167     -3.01524         0.001682      0.003759      0.024923
     -8.34289      5.09167     -3.01524         0.001578     -0.000539      0.022774
      0.00000      5.09167     -7.52967         0.000802      0.001002      0.026096
     -4.17144      5.09167     -7.52967        -0.001218      0.000842      0.023711
     -8.34289      5.09167     -7.52967         0.001207      0.000201      0.023073
 -----------------------------------------------------------------------------------
    total drift:                               -0.003088      0.000215      0.000402
```

## Frequencies at the wave vectors that the supercell holds, in THz

(−0.333, 0.000, 0.000): 1.77 1.84 2.94 3.09 3.62 3.66 3.73 3.88 3.96 4.02 4.04 4.51 4.80 4.95 4.97 5.03 5.08 6.61 6.68 6.75 6.87 6.91 6.93 7.19

(0.000, 0.500, 0.000): 2.17 2.25 2.52 2.56 3.53 3.62 3.97 3.98 4.06 4.34 4.62 4.63 4.99 5.04 5.30 5.32 5.62 5.77 6.51 6.52 6.86 6.88 7.05 7.28

(0.000, 0.250, 0.500): 2.52 2.52 2.53 2.53 3.95 3.95 4.18 4.18 4.39 4.39 4.94 4.94 5.13 5.13 5.37 5.37 5.76 5.76 5.89 5.89 6.32 6.32 6.88 6.88

(0.333, 0.500, 0.000): 2.86 2.97 3.19 3.31 3.68 3.87 3.91 3.94 3.94 4.03 4.33 4.53 4.69 4.74 4.84 5.08 5.44 5.61 6.47 6.63 7.01 7.07 7.30 7.45

(0.333, 0.250, 0.500): 3.03 3.03 3.37 3.37 3.72 3.72 3.95 3.95 4.20 4.20 4.59 4.59 4.86 4.86 5.27 5.27 5.55 5.55 6.47 6.47 6.61 6.61 6.64 6.64
